# The study of self-trapping for S4: Li4MgN2O8

Its other runs
| Program | Run | Functional | Cutoff or basis | Atoms | k-mesh | Energy (eV) | Levels round the gap (eV) |
| --- | --- | --- | --- | --- | --- | --- | --- |
| VASP | supercell | pbesol | 420 eV | 120 | one point | −714.93957 | 1.900 1.927 3.497 3.558 |
| VASP | supercell | r2scan+rvv10 | 420 eV | 120 | one point | −791.93169 | 1.633 1.664 3.508 3.567 |
| VASP | supercell distorted for a carrier | pbesol | 420 eV | 120 | one point | −714.48683 | 2.273 2.617 3.419 3.507 |
| VASP | supercell distorted for a carrier | pbesol | 420 eV | 120 | one point | −714.46341 | 2.170 2.560 3.497 3.559 |
| VASP | supercell distorted for a carrier | pbesol | 420 eV | 120 | one point | −714.51175 | 2.269 2.587 3.491 3.530 |
| VASP | supercell distorted for a carrier | pbesol | 420 eV | 120 | one point | −714.46872 | 2.258 2.630 3.489 3.528 |
| VASP | supercell distorted for a carrier | pbesol | 420 eV | 120 | one point | −714.41288 | 2.183 2.595 3.489 3.554 |
| VASP | supercell distorted for a carrier | r2scan+rvv10 | 420 eV | 120 | one point | −791.40227 | 2.079 2.476 3.482 3.515 |
| VASP | supercell distorted for a carrier | r2scan+rvv10 | 420 eV | 120 | one point | −791.42153 | 2.113 2.457 3.482 3.515 |
| VASP | supercell | pbesol | 420 eV | 120 | one point | −714.93914 | 1.905 1.929 3.494 3.557 |
| VASP | supercell | pbesol | 420 eV | 120 | one point | −714.93893 | 1.907 1.930 3.492 3.554 |
| VASP | supercell distorted for a carrier | r2scan+rvv10 | 420 eV | 120 | one point | −791.37667 | 2.131 2.515 3.403 3.480 |
| VASP | supercell | pbesol | 420 eV | 120 | one point | −714.93976 | 1.906 1.931 3.496 3.558 |
| VASP | supercell distorted for a carrier | pbesol | 420 eV | 120 | one point | −714.68393 | 2.157 2.243 3.426 3.509 |
| VASP | supercell distorted for a carrier | pbesol | 420 eV | 120 | one point | −714.48652 | 2.316 2.620 3.485 3.526 |
| VASP | supercell distorted for a carrier | r2scan+rvv10 | 420 eV | 120 | one point | −791.39037 | 2.205 2.502 3.480 3.518 |
